# Excerpts of the DFT runs: Nb2V6SnO21

Calculated with VASP (r²SCAN+rVV10).

The nominal charges in Nb2V6SnO21 are Nb +5, V +5, Sn +2 and O -2.

VASP, the last line of OSZICAR for every state that had DFT:
polymorph F1, state F1-1, 60 atoms: 1 F= -.73828444E+03 E0= -.73828444E+03  d E =-.229458E-19  mag=     3.9998
    E0 / atoms = -738.28444 / 60 = -12.30474 eV
polymorph F1, state F1-193, 60 atoms: 1 F= -.73819434E+03 E0= -.73819434E+03  d E =-.182226E-21  mag=     4.0000
    E0 / atoms = -738.19434 / 60 = -12.30324 eV
polymorph F1, state F1-16, 60 atoms: 1 F= -.73816842E+03 E0= -.73816842E+03  d E =-.302249E-13  mag=     4.0007
    E0 / atoms = -738.16842 / 60 = -12.30281 eV
polymorph F1, state F1-855, 60 atoms: 1 F= -.73798019E+03 E0= -.73798019E+03  d E =-.371193E-13  mag=     4.0010
    E0 / atoms = -737.98019 / 60 = -12.29967 eV
polymorph S2389, state S2389, 60 atoms: 1 F= -.73789999E+03 E0= -.73789999E+03  d E =-.623013E-13  mag=     4.0000
    E0 / atoms = -737.89999 / 60 = -12.29833 eV
polymorph F1, state F1-SQS, 60 atoms: 1 F= -.73755580E+03 E0= -.73755580E+03  d E =-.539888E-21  mag=     3.9997
    E0 / atoms = -737.55580 / 60 = -12.29260 eV
polymorph F2, state F2-1, 60 atoms: 1 F= -.73699466E+03 E0= -.73699466E+03  d E =-.160054E-17  mag=     3.9994
    E0 / atoms = -736.99466 / 60 = -12.28324 eV
polymorph S2585, state S2585, 60 atoms: 1 F= -.73682877E+03 E0= -.73682877E+03  d E =-.382511E-15  mag=     3.9999
    E0 / atoms = -736.82877 / 60 = -12.28048 eV
polymorph F2, state F2-8, 60 atoms: 1 F= -.73670650E+03 E0= -.73670650E+03  d E =-.311980E-25  mag=     4.0001
    E0 / atoms = -736.70650 / 60 = -12.27844 eV
polymorph F2, state F2-30, 60 atoms: 1 F= -.73667840E+03 E0= -.73667839E+03  d E =-.304318E-04  mag=     3.9998
    E0 / atoms = -736.67839 / 60 = -12.27797 eV

VASP's OSZICAR for state S2389:
       N       E                     dE             d eps       ncg     rms          rms(c)
DAV:   1    -0.737899982282E+03   -0.73790E+03   -0.11600E-03 31740   0.169E-01    0.281E-02
DAV:   2    -0.737899990376E+03   -0.80941E-05   -0.12004E-04 19725   0.480E-02    0.216E-02
DAV:   3    -0.737899990109E+03    0.26679E-06   -0.34099E-05 15465   0.294E-02    0.149E-02
DAV:   4    -0.737899990708E+03   -0.59922E-06   -0.86255E-06 15120   0.220E-02    0.130E-02
DAV:   5    -0.737899990996E+03   -0.28723E-06   -0.45135E-06 15120   0.173E-02
   1 F= -.73789999E+03 E0= -.73789999E+03  d E =-.623013E-13  mag=     4.0000

VASP's OUTCAR for state S2389, positions and forces, with the atoms in the order O O O O O O O O O O O O O O O O O O O O O O O O O O O O O O O O O O O O O O O O O O V V V V V V V V V V V V Nb Nb Nb Nb Sn Sn:
 POSITION                                       TOTAL-FORCE (eV/Angst)
 -----------------------------------------------------------------------------------
      8.33545      7.71370      1.38533        -0.002110     -0.001298     -0.007663
      4.25474      8.37601      1.95408        -0.004022      0.006373     -0.001786
      7.11310      3.95352      1.82877         0.000950     -0.003325      0.000471
      1.87753      3.25246      1.25346        -0.002894     -0.000808      0.000273
      3.18116      0.85032      2.14030        -0.004548      0.004255      0.002172
     12.59388      4.38986      9.59281         0.004680     -0.007589     -0.013831
      8.71822      1.83992      0.99315         0.006565      0.000337     -0.006042
      6.92262      6.30977      3.34094        -0.003326      0.007911     -0.002620
      6.03834      6.28406      0.63292         0.001575     -0.009128     -0.001682
     11.42969      8.04702      0.34392         0.001932      0.003508     -0.019119
      9.38254      5.37913      2.61094        -0.004751     -0.004773      0.000807
      4.12788      3.56146      2.85352        -0.007839     -0.003849      0.000404
     10.96530      6.64986      8.02565         0.005011     -0.002877      0.003484
      5.58256      8.39173      4.81925        -0.004928     -0.006436      0.005797
      7.39727      1.37590      4.57581         0.008577      0.009228     -0.003785
      3.30397      2.10552      5.27331        -0.002205      0.004630      0.003818
      9.68581      6.61133      5.06257        -0.001658      0.010271      0.006047
      4.38087      5.90662      4.43807         0.006662     -0.015285     -0.002887
      5.76627      3.50951      5.23439        -0.016304     -0.007234      0.000547
     11.13762      7.93828      3.10142         0.003182     -0.009409     -0.001650
     11.22830      4.42995      4.41533         0.009733      0.002350     -0.005635
      5.86839      0.01856      6.40911        -0.004924      0.002315      0.013559
      5.10128     -0.05663      3.81894         0.003008     -0.003784     -0.001792
     10.20392      1.80680      3.50796         0.005338      0.001659     -0.002971
     11.98691      8.05958      5.82929        -0.005007     -0.001813      0.008638
      6.54037      6.20907      6.11397        -0.006865     -0.006280      0.018537
      5.95375      1.33076      1.57322         0.004154     -0.000877      0.003102
     13.86967      2.31483      8.08479        -0.000183      0.001756     -0.006379
      9.75561      4.07733      7.83826        -0.017946     -0.017291     -0.004863
     15.06086      4.82960      8.40619         0.012390      0.032795      0.006088
      8.56003      0.26727      8.30732        -0.002857      0.012160     -0.002886
     12.58675     -0.45644      7.64506        -0.016529     -0.032436      0.011540
      8.14144      6.20435      8.38472        -0.036488      0.011512      0.001015
      9.95871      1.66699      6.43374        -0.009920      0.004313      0.014839
     13.79658      7.15405      7.76080         0.034270      0.004478      0.000584
      4.32886      3.71647      0.10666         0.008371     -0.012863     -0.010428
      7.50976      2.57372      7.08845        -0.002262     -0.014910      0.015242
     12.86936      4.52686      6.79148         0.004636      0.004598      0.002065
     10.79450      1.77509      9.01596        -0.006693      0.007709     -0.000364
      5.65593     -0.14776      9.33213        -0.005332      0.001578     -0.004258
      8.49904      4.01925      4.89565         0.003769      0.011967      0.008253
      3.06802      5.80692      1.59091         0.004417     -0.000867     -0.005944
      4.73874      0.22531      2.20232        -0.002953     -0.005283      0.004650
     13.60959      4.03656      8.22623        -0.022233     -0.020564      0.008132
      7.15423      2.46091      0.94942        -0.010560     -0.001078     -0.001852
      5.87182      6.68119      4.68572         0.008564      0.020970     -0.010846
      7.29346      2.86971      5.45744         0.014963      0.002728     -0.005068
     12.15719      7.53659      1.72930        -0.004212     -0.008248      0.011386
      9.70378      5.11689      4.24454         0.006110     -0.010368     -0.000895
      9.13202      2.18124      8.09402         0.006461      0.003441     -0.003838
     15.64657      6.66887      8.04953         0.002452      0.004506     -0.011893
      9.68897      5.55480      8.57720         0.033888      0.008606      0.002519
     12.24951      7.77697      7.55692        -0.017473     -0.001223     -0.001399
      3.35213      4.06662      1.43172         0.005362      0.009168      0.000895
      7.63586      5.83328      1.59003         0.000124      0.006764      0.006927
     10.42085      8.47651      4.80731         0.002733      0.002485     -0.010749
      4.78103      0.44728      7.84722         0.023104      0.011007     -0.003735
     11.04069      1.26104      5.04403        -0.003980     -0.001831     -0.007573
      1.26415      1.33289      1.59651         0.000858     -0.001473      0.006242
      3.82909      4.00149      4.83235        -0.002837     -0.002174     -0.003598
 -----------------------------------------------------------------------------------
    total drift:                                0.002781     -0.003072     -0.000985
